# HSE06 under pressure for S3: MnAg2B12O21

Its self-consistent runs, the preliminary ones and those for corrections included. Energies and band edges depend on the cutoff and k-points, and different programs and functionals share no zero. A gap that is reported also takes in k-points off these meshes
| Program | Functional | Cutoff (eV) | Cell | Å³/atom | k-points | Energy (eV) | Band edges on its mesh (eV) | Pressure (GPa) | Largest force (eV/Å) |
| --- | --- | --- | --- | --- | --- | --- | --- | --- | --- |
| Our DFT code | r2scan+rvv10 (spin) | 500 | Ag2Mn1B12O21 | 10.337 | 61 | −32945.76265 | 4.6545 6.3208 | 0.023 | 0.0010 |
| Our DFT code | r2scan+rvv10 (spin) | 500 | Ag2Mn1B12O21 | 10.441 | 61 | −32945.75585 | 4.5248 6.1919 | −0.411 | 0.0021 |
| Our DFT code | r2scan+rvv10 (spin) | 500 | Ag2Mn1B12O21 | 10.441 | 61 | −32945.75305 | 4.5317 6.1874 | −0.524 | 0.0018 |
| Our DFT code | r2scan+rvv10 (spin) | 500 | Ag2Mn1B12O21 | 10.441 | 61 | −32945.73941 | 4.4879 6.1948 | −0.977 | 0.0022 |
| Our DFT code | r2scan+rvv10 (spin) | 500 | Ag2Mn1B12O21 | 10.337 | 61 | −32945.75354 | 4.6694 6.2947 | −0.234 | 0.0031 |
| Our DFT code | r2scan+rvv10 (spin) | 500 | Ag2Mn1B12O21 | 10.337 | 61 | −32945.75323 | 4.6740 6.3032 | 0.158 | 0.0018 |
| Our DFT code | r2scan+rvv10 (spin) | 500 | Ag2Mn1B12O21 | 10.337 | 61 | −32945.75651 | 4.6669 6.3118 | 0.198 | 0.0019 |
| Our DFT code | r2scan+rvv10 (spin) | 500 | Ag2Mn1B12O21 | 10.132 | 61 | −32945.74711 | 4.8942 6.5909 | 0.694 | 0.0018 |
| Our DFT code | r2scan+rvv10 (spin) | 500 | Ag2Mn1B12O21 | 10.546 | 61 | −32945.74738 | 4.4188 6.0544 | −0.604 | 0.0015 |
| Our DFT code | r2scan+rvv10 (spin) | 500 | Ag2Mn1B12O21 | 10.132 | 61 | −32945.74709 | 4.8959 6.5902 | 0.715 | 0.0018 |
| Our DFT code | r2scan+rvv10 (spin) | 500 | Ag2Mn1B12O21 | 10.546 | 61 | −32945.74744 | 4.4175 6.0555 | −0.620 | 0.0020 |
| Our DFT code | hse06 (spin) | 500 | Ag2Mn1B12O21 | 10.337 | 10 | −32894.98084 | 3.7058 6.5470 |  |  |
| Our DFT code | r2scan+rvv10 (spin) | 500 | Ag2Mn1B12O21 | 10.132 | 61 | −32945.74709 | 4.8959 6.5902 |  |  |
| Our DFT code | r2scan+rvv10 (spin) | 500 | Ag2Mn1B12O21 | 10.337 | 61 | −32945.76265 | 4.6545 6.3207 |  |  |
| Our DFT code | r2scan+rvv10 (spin) | 500 | Ag2Mn1B12O21 | 10.546 | 61 | −32945.74744 | 4.4175 6.0555 |  |  |
| Our DFT code | hse06 (spin) | 500 | Ag2Mn1B12O21 | 10.132 | 10 | −32894.83394 | 3.9484 6.8178 |  |  |
| Our DFT code | hse06 (spin) | 500 | Ag2Mn1B12O21 | 10.337 | 10 | −32894.97955 | 3.7120 6.5463 |  |  |
| Our DFT code | hse06 (spin) | 500 | Ag2Mn1B12O21 | 10.546 | 10 | −32895.09132 | 3.4793 6.2783 |  |  |
